# A search for the first reaction for F1-1: Hg2Ge3Ru3Pb4F44

Its self-consistent runs, the preliminary ones and those for corrections included. Energies and band edges depend on the cutoff and k-points, and different programs and functionals share no zero
| Program | Functional | Cutoff (eV) | Cell | Å³/atom | k-points | Energy (eV) | Pressure (GPa) | Largest force (eV/Å) |
| --- | --- | --- | --- | --- | --- | --- | --- | --- |
| VASP | r2scan+rvv10 (spin) | 500 | F8Pb2 | 13.350 | 9 | −154.47649 |  | 0.0900 |
| VASP | r2scan+rvv10 | 600 | F8Pb2 | 12.942 | 6 | −154.46395 | −0.072 | 0.0076 |
| VASP | r2scan+rvv10 | 600 | F8Pb2 | 12.942 | 27 | −154.46592 | −0.017 | 0.0076 |
| VASP | r2scan+rvv10 (spin) | 500 | Ge1Hg1F6 | 13.416 | 14 | −97.39725 |  | 0.0577 |
| VASP | r2scan+rvv10 | 600 | Ge1Hg1F6 | 12.885 | 6 | −97.40398 | 0.084 | 0.0040 |
| VASP | r2scan+rvv10 | 600 | Ge1Hg1F6 | 12.885 | 40 | −97.40650 | 0.030 | 0.0044 |
| VASP | r2scan+rvv10 (spin) | 500 | Pb1Ge1F6 | 12.766 | 12 | −107.63016 |  | 0.1399 |
| VASP | r2scan+rvv10 | 600 | Pb1Ge1F6 | 12.295 | 12 | −107.66028 | −0.018 | 0.0141 |
| VASP | r2scan+rvv10 | 600 | Pb1Ge1F6 | 12.295 | 46 | −107.66035 | 0.031 | 0.0150 |
| VASP | r2scan+rvv10 (spin) | 500 | Pb1F4 | 15.492 | 12 | −77.02953 |  | 0.0614 |
| VASP | r2scan+rvv10 | 600 | Pb1F4 | 14.198 | 9 | −77.06772 | −0.017 | 0.0001 |
| VASP | r2scan+rvv10 | 600 | Pb1F4 | 14.158 | 12 | −77.06802 | −0.025 | 0.0005 |
| VASP | r2scan+rvv10 | 600 | Pb1F4 | 14.158 | 40 | −77.06816 | −0.004 | 0.0003 |
| VASP | r2scan+rvv10 (spin) | 500 | Ge2F8 | 12.204 | 14 | −74.95175 |  | 0.1596 |
| VASP | r2scan+rvv10 | 600 | Ge2F8 | 11.537 | 12 | −74.97482 | −0.029 | 0.0023 |
| VASP | r2scan+rvv10 | 600 | Ge2F8 | 11.537 | 42 | −74.97570 | −0.056 | 0.0019 |
